# Powder patterns and thermal motion: NaZn2AsSe, polymorph S233

DFT here is VASP in r²SCAN+rVV10.

The nominal charges in NaZn2AsSe are Na +1, Zn +2, As -3 and Se -2.

Conventional cell of polymorph S233 at 300 K, from DFT's static cell and the learned potential's expansion by zero-point and thermal motion together
| Space group | a (Å) | b | c | α (°) | β | γ |
| --- | --- | --- | --- | --- | --- | --- |
| P6_3mc | 4.103 | 4.103 | 14.754 | 90.0 | 90.0 | 120.0 |

Its highest X-ray peaks from 2θ = 3.1° to 70°, simulated for a wavelength of 1.5406 Å and lines 0.12° wide, each given by the reflection that adds the most at its top, and how far the learned potential's own cell would shift that
| h k l | d (Å) | 2θ (°) | Peak's height (highest = 100) | Shift in 2θ (°) |
| --- | --- | --- | --- | --- |
| 0 0 4 | 3.688 | 24.11 | 57 | −0.16 |
| 1 0 1 | 3.454 | 25.77 | 38 | −0.09 |
| 1 0 2 | 3.201 | 27.85 | 44 | −0.11 |
| 1 0 3 | 2.880 | 31.03 | 90 | −0.14 |
| 1 1 0 | 2.051 | 44.11 | 100 | −0.16 |
| 1 1 4 | 1.793 | 50.90 | 41 | −0.22 |

Mean square displacements in S233 at 300 K, in the learned potential (Å²)
| Na | Zn | As | Se |
| --- | --- | --- | --- |
| 0.0204 | 0.0138 | 0.0103 | 0.0108 |

Limits and warnings
Texture, absorption, anomalous scattering and diffuse scattering are left out.
For Se in S233 40% of the rms force isn't harmonic at 600 K, so that element's motion is rough from there.
No separate long-range electric term is added to the phonons, so the splitting of longitudinal from transverse optical modes is missing at Γ and rough near it.
